# A search for the easiest sulfiding for S14: VBSO3

Its self-consistent runs, the preliminary ones and those for corrections included. Energies and band edges depend on the cutoff and k-points, and different programs and functionals share no zero
| Program | Functional | Cutoff (eV) | Cell | Å³/atom | k-points | Energy (eV) | Pressure (GPa) | Largest force (eV/Å) |
| --- | --- | --- | --- | --- | --- | --- | --- | --- |
| VASP | r2scan+rvv10 (spin) | 500 | V2B2O6 | 8.970 | 13 | −107.73004 |  | 0.0311 |
| VASP | r2scan+rvv10 (spin) | 600 | V2B2O6 | 8.882 | 13 | −107.76319 | −0.090 | 0.0002 |
| VASP | r2scan+rvv10 (spin) | 600 | V2B2O6 | 8.882 | 38 | −107.76356 | −0.096 | 0.0008 |
| VASP | r2scan+rvv10 | 500 | V2B2O6 | 8.882 | 17 | −104.93064 |  | 0.3429 |
| VASP | r2scan+rvv10 (spin) | 500 | V2B2O6 | 8.882 | 17 | −107.73449 |  | 0.0052 |
| VASP | r2scan+rvv10 (spin) | 500 | V2B2O6 | 8.882 | 17 | −107.66723 |  | 0.0211 |
| VASP | r2scan+rvv10 (spin) | 500 | V4B4O12 | 8.882 | 26 | −215.42836 |  | 0.0523 |
| VASP | r2scan+rvv10 (spin) | 500 | V2B2O6 | 8.882 | 20 | −107.73541 |  | 0.0054 |
| VASP | r2scan+rvv10 (spin) | 500 | V4B4O12 | 8.882 | 10 | −215.40261 |  | 0.0531 |
| VASP | r2scan+rvv10 (spin) | 500 | V4B4O12 | 8.882 | 26 | −215.39141 |  | 0.0513 |
| VASP | r2scan+rvv10 (spin) | 600 | V2B2O6 | 8.882 | 32 | −107.76370 | −0.097 | 0.0008 |
| VASP | r2scan+rvv10 | 600 | S1H2 | 650.000 | 1 | −14.82476 | −0.001 | 0.0001 |
| VASP | r2scan+rvv10 | 600 | S1H2 | 650.000 | 1 | −14.82476 | −0.001 | 0.0002 |
| VASP | r2scan+rvv10 | 600 | O1H2 | 650.000 | 1 | −15.06425 | −0.002 | 0.0013 |
| VASP | r2scan+rvv10 | 600 | O1H2 | 650.000 | 1 | −15.06427 | −0.002 | 0.0012 |
| VASP | r2scan+rvv10 (spin) | 500 | B6O9 | 9.215 | 12 | −134.32141 |  | 0.0608 |
| VASP | r2scan+rvv10 | 600 | B6O9 | 8.861 | 7 | −134.36670 | −0.094 | 0.0182 |
| VASP | r2scan+rvv10 | 600 | B6O9 | 8.861 | 28 | −134.36687 | −0.128 | 0.0183 |
| VASP | r2scan+rvv10 (spin) | 500 | V4S16 | 23.352 | 6 | −200.86281 |  | 0.2053 |
| VASP | r2scan+rvv10 | 600 | V4S16 | 20.803 | 6 | −201.21303 | −0.026 | 0.0227 |
| VASP | r2scan+rvv10 | 600 | V4S16 | 20.772 | 6 | −201.21363 | 0.010 | 0.0089 |
| VASP | r2scan+rvv10 (spin) | 500 | V4S16 | 20.772 | 6 | −201.35310 |  | 0.9590 |
| VASP | r2scan+rvv10 | 500 | V4S16 | 20.772 | 6 | −201.11687 |  | 0.0263 |
| VASP | r2scan+rvv10 (spin) | 500 | V8S32 | 20.772 | 4 | −402.71033 |  | 0.9705 |
| VASP | r2scan+rvv10 (spin) | 600 | V4S16 | 21.009 | 6 | −201.71589 | −0.009 | 0.0109 |
| VASP | r2scan+rvv10 (spin) | 600 | V4S16 | 21.009 | 18 | −201.71820 | 0.075 | 0.0102 |
| VASP | r2scan+rvv10 (spin) | 500 | V4S16 | 21.009 | 22 | −200.67438 |  | 0.1299 |
| VASP | r2scan+rvv10 (spin) | 500 | V4S16 | 21.009 | 22 | −201.36375 |  | 0.8058 |
| VASP | r2scan+rvv10 (spin) | 500 | V4S16 | 21.009 | 22 | −201.62460 |  | 0.0139 |
| VASP | r2scan+rvv10 (spin) | 500 | V4S16 | 21.009 | 22 | −201.24545 |  | 1.0400 |
| VASP | r2scan+rvv10 (spin) | 500 | V8S32 | 21.009 | 17 | −403.25396 |  | 0.0167 |
| VASP | r2scan+rvv10 (spin) | 500 | V4S16 | 21.009 | 27 | −200.67339 |  | 0.1278 |
| VASP | r2scan+rvv10 (spin) | 600 | V4S16 | 21.028 | 6 | −201.50403 | −0.008 | 0.0070 |
| VASP | r2scan+rvv10 (spin) | 600 | V4S16 | 21.028 | 18 | −201.50598 | 0.059 | 0.0058 |
